# A search for the first decomposition for S18: KRbNb3TlO9

Its self-consistent runs, the preliminary ones and those for corrections included. Energies and band edges depend on the cutoff and k-points, and different programs and functionals share no zero
| Program | Functional | Cutoff (eV) | Cell | Å³/atom | k-points | Energy (eV) | Pressure (GPa) | Largest force (eV/Å) |
| --- | --- | --- | --- | --- | --- | --- | --- | --- |
| VASP | r2scan+rvv10 (spin) | 500 | K1Nb1O3 | 13.095 | 16 | −65.56003 |  | 0.2388 |
| VASP | r2scan+rvv10 | 600 | K1Nb1O3 | 12.877 | 12 | −65.57891 | 0.092 | 0.0191 |
| VASP | r2scan+rvv10 | 600 | K1Nb1O3 | 12.877 | 58 | −65.58123 | 0.087 | 0.0522 |
| VASP | r2scan+rvv10 (spin) | 500 | Rb4Nb4O12 | 17.408 | 10 | −291.61429 |  | 0.1129 |
| VASP | r2scan+rvv10 | 600 | Rb4Nb4O12 | 17.088 | 7 | −291.67916 | 0.040 | 0.0196 |
| VASP | r2scan+rvv10 | 600 | Rb4Nb4O12 | 17.088 | 37 | −291.67972 | 0.059 | 0.0200 |
| VASP | r2scan+rvv10 (spin) | 500 | Nb8Tl8O24 | 15.307 | 6 | −861.12168 |  | 0.1408 |
| VASP | r2scan+rvv10 | 600 | Nb8Tl8O24 | 15.072 | 4 | −861.30173 | 0.031 | 0.0237 |
| VASP | r2scan+rvv10 | 600 | Nb8Tl8O24 | 15.072 | 14 | −861.29224 | 0.071 | 0.0232 |
| VASP | r2scan+rvv10 (spin) | 500 | Tl4O1 | 26.755 | 14 | −217.86757 |  | 0.1936 |
| VASP | r2scan+rvv10 | 600 | Tl4O1 | 25.455 | 20 | −218.00718 | 0.022 | 0.0101 |
| VASP | r2scan+rvv10 | 600 | Tl4O1 | 25.455 | 112 | −218.01687 | 0.038 | 0.0690 |
| VASP | r2scan+rvv10 (spin) | 500 | Tl8O6 | 20.018 | 8 | −466.07399 |  | 0.1276 |
| VASP | r2scan+rvv10 | 600 | Tl8O6 | 19.393 | 6 | −466.10870 | 0.031 | 0.0059 |
| VASP | r2scan+rvv10 | 600 | Tl8O6 | 19.393 | 28 | −466.11167 | −0.001 | 0.0152 |
| VASP | r2scan+rvv10 (spin) | 500 | Tl4O2 | 23.968 | 8 | −226.03587 |  | 0.0510 |
| VASP | r2scan+rvv10 | 600 | Tl4O2 | 22.494 | 8 | −226.08005 | −0.036 | 0.0065 |
| VASP | r2scan+rvv10 | 600 | Tl4O2 | 22.494 | 21 | −226.05243 | 0.115 | 0.0408 |
| VASP | r2scan+rvv10 (spin) | 500 | Tl4O2 | 23.996 | 14 | −226.00583 |  | 0.0590 |
| VASP | r2scan+rvv10 | 600 | Tl4O2 | 22.668 | 14 | −226.04486 | −0.038 | 0.0040 |
| VASP | r2scan+rvv10 | 600 | Tl4O2 | 22.668 | 48 | −226.04849 | −0.073 | 0.0279 |
| VASP | r2scan+rvv10 (spin) | 500 | Rb4Nb20O52 | 13.887 | 4 | −1103.24393 |  | 0.2230 |
| VASP | r2scan+rvv10 | 600 | Rb4Nb20O52 | 13.612 | 3 | −1103.62667 | −0.003 | 0.0208 |
| VASP | r2scan+rvv10 | 600 | Rb4Nb20O52 | 13.612 | 12 | −1103.63740 | −0.048 | 0.0165 |
| VASP | r2scan+rvv10 (spin) | 500 | Rb2Nb6O16 | 15.705 | 9 | −348.68998 |  | 0.0975 |
| VASP | r2scan+rvv10 | 600 | Rb2Nb6O16 | 15.491 | 6 | −348.76763 | −0.067 | 0.0120 |
| VASP | r2scan+rvv10 | 600 | Rb2Nb6O16 | 15.491 | 18 | −348.76937 | −0.064 | 0.0111 |
| VASP | r2scan+rvv10 (spin) | 500 | K4Nb20O52 | 13.663 | 4 | −1072.39743 |  | 0.2212 |
| VASP | r2scan+rvv10 | 600 | K4Nb20O52 | 13.397 | 3 | −1072.79423 | 0.070 | 0.0166 |
| VASP | r2scan+rvv10 | 600 | K4Nb20O52 | 13.397 | 12 | −1072.79999 | 0.086 | 0.0143 |
| VASP | r2scan+rvv10 (spin) | 500 | K6Nb14O38 | 14.952 | 4 | −797.60530 |  | 0.2048 |
| VASP | r2scan+rvv10 | 600 | K6Nb14O38 | 14.711 | 4 | −797.90594 | −0.060 | 0.0348 |
| VASP | r2scan+rvv10 | 600 | K6Nb14O38 | 14.711 | 16 | −797.90533 | −0.028 | 0.0327 |
| VASP | r2scan+rvv10 (spin) | 500 | Rb2Nb6O16 | 16.166 | 8 | −348.50665 |  | 0.1226 |
| VASP | r2scan+rvv10 | 600 | Rb2Nb6O16 | 16.012 | 6 | −348.58254 | −0.081 | 0.0188 |
| VASP | r2scan+rvv10 | 600 | Rb2Nb6O16 | 16.012 | 18 | −348.58253 | −0.046 | 0.0169 |
| VASP | r2scan+rvv10 (spin) | 500 | K2Nb6O16 | 15.146 | 9 | −333.25476 |  | 0.1059 |
| VASP | r2scan+rvv10 | 600 | K2Nb6O16 | 14.889 | 6 | −333.33953 | −0.035 | 0.0124 |
| VASP | r2scan+rvv10 | 600 | K2Nb6O16 | 14.889 | 26 | −333.33986 | −0.007 | 0.0132 |
